# Powder patterns and thermal motion: Zr5Po4F12, polymorph S14

DFT here is VASP in r²SCAN+rVV10.

The nominal charges in Zr5Po4F12 are Zr +4, Po -2 and F -1.

Conventional cell of polymorph S14 at 300 K, from DFT's static cell and PET-MAD's expansion by zero-point and thermal motion together
| Space group | a (Å) | b | c | α (°) | β | γ |
| --- | --- | --- | --- | --- | --- | --- |
| P1 | 7.992 | 7.850 | 14.609 | 99.8 | 96.8 | 107.9 |

Its highest X-ray peaks from 2θ = 3.1° to 70°, simulated for a wavelength of 1.5406 Å and lines 0.12° wide, each given by the reflection that adds the most at its top
| h k l | d (Å) | 2θ (°) | Peak's height (highest = 100) |
| --- | --- | --- | --- |
| 0 0 1 | 14.152 | 6.24 | 100 |
| 0 1 −1 | 7.150 | 12.37 | 60 |
| 0 2 −1 | 3.733 | 23.82 | 38 |
| −2 2 1 | 3.096 | 28.81 | 33 |
| 2 1 0 | 2.950 | 30.27 | 38 |
| 2 −2 3 | 2.694 | 33.23 | 31 |

Mean square displacements in S14 at 300 K, in PET-MAD (Å²)
| F | Zr | Po |
| --- | --- | --- |
| 0.0181 | 0.0129 | 0.0161 |

Limits and warnings
Texture, absorption, anomalous scattering and diffuse scattering are left out.
The peaks' angles have no error bar, since PET-MAD's relaxed structure is too far from DFT's for their lines to be compared.
For these phonons DFT's structure of S14 was relaxed afresh in PET-MAD, which changed it by 1.5% in volume and up to 0.73 Å in an atom's place. Only the thermal motion and expansion come from the result, which can differ from the search's structure too.
With the force constants interpolated between the supercell's own wave vectors, S14 has imaginary modes down to 0.59i THz, which are left out of any sum that meets them. At q = (1/2, 1/2, 0) in the conventional cell's reciprocal axes, interpolation gives 0.59i THz, and a supercell that holds that wave vector gives 0.60i THz. So the structure may distort when cold, and values that hang on the lowest modes are unsure.
In S14 47% of the rms force at 600 K isn't harmonic, so its values at that temperature and above are rough.
No separate long-range electric term is added to the phonons, so the splitting of longitudinal from transverse optical modes is missing at Γ and rough near it.
No neutron scattering length is tabulated for Po in pymatgen, so there is no neutron pattern.

Potential
The potential here is PET-MAD (pet-mad-s v1.6.0), an open one that learned r²SCAN and covers these elements. It has no spin–orbit coupling, and no bar covers that. Po is given a mass of 208.98, and the heat and damage of radioactive decay are left out.
